# Inelastic neutron scattering: Fe5Pd4O2F14, polymorph S10

The nominal charges in Fe5Pd4O2F14 are Fe +2, Pd +2, O -2 and F -1.

Inelastic neutron scattering of polymorph S10: peaks of a powder's coherent one-phonon spectrum at 20 K, from the learned potential's phonons, averaged over Q from 2 to 10 1/Å
A peak is a bin, 1.07 meV wide, that stands over three combined standard errors above the dip between it and any higher one. The search starts after the first bin that lies wholly above 0.1 THz, and at most the ten highest are listed.
| Energy (meV) | THz | S (fm² per meV and atom) | Standard error of S over ten batches of directions |
| --- | --- | --- | --- |
| 10.2 | 2.46 | 0.1774 | ±0.0042 |
| 14.5 | 3.50 | 0.1452 | ±0.0014 |
| 24.1 | 5.83 | 0.1169 | ±0.0016 |
| 33.8 | 8.17 | 0.0548 | ±0.0009 |
| 39.1 | 9.46 | 0.0476 | ±0.0008 |
| 44.5 | 10.76 | 0.0353 | ±0.0011 |
| 55.2 | 13.35 | 0.0446 | ±0.0010 |
| 60.6 | 14.65 | 0.0329 | ±0.0006 |
| 66.0 | 15.95 | 0.0532 | ±0.0008 |
| 79.9 | 19.32 | 0.0233 | ±0.0003 |

Limits and warnings
The bars cover the sampling alone. Incoherent scattering, absorption, scattering by several phonons and the modes' widths are left out, as is which Q and E an instrument can reach.
No separate long-range electric term is added to the phonons, so the splitting of longitudinal from transverse optical modes is missing at Γ and rough near it.
The potential has no spins, and magnetic scattering is left out.

Wall time and hardware
The phonons, the pair distributions and the neutron spectra together, in the learned potential, for S10 (25 atoms in the cell): 46 s on one H100 and 20 CPU cores, both shared with up to five other calculations.
